# A search for the first reaction for S69: Be2VBr8

Its self-consistent runs, the preliminary ones and those for corrections included. Energies and band edges depend on the cutoff and k-points, and different programs and functionals share no zero
| Program | Functional | Cutoff (eV) | Cell | Å³/atom | k-points | Energy (eV) | Pressure (GPa) | Largest force (eV/Å) |
| --- | --- | --- | --- | --- | --- | --- | --- | --- |
| VASP | r2scan+rvv10 (spin) | 500 | Be2Br4 | 28.500 | 11 | −67.76746 |  | 0.0658 |
| VASP | r2scan+rvv10 | 600 | Be2Br4 | 26.728 | 6 | −67.77879 | −0.026 | 0.0016 |
| VASP | r2scan+rvv10 | 600 | Be2Br4 | 26.728 | 30 | −67.79640 | −0.082 | 0.0155 |
| VASP | r2scan+rvv10 (spin) | 500 | V2Br6 | 29.752 | 5 | −119.15554 |  | 0.1974 |
| VASP | r2scan+rvv10 (spin) | 600 | V2Br6 | 27.795 | 5 | −119.16826 | −0.021 | 0.0040 |
| VASP | r2scan+rvv10 (spin) | 600 | V2Br6 | 27.795 | 24 | −119.03781 | −0.106 | 0.2297 |
| VASP | r2scan+rvv10 | 500 | V2Br6 | 27.795 | 14 | −116.55772 |  | 0.1797 |
| VASP | r2scan+rvv10 (spin) | 500 | V2Br6 | 27.795 | 14 | −119.00488 |  | 0.2319 |
| VASP | r2scan+rvv10 (spin) | 500 | V2Br6 | 27.795 | 14 | −118.85414 |  | 0.1923 |
| VASP | r2scan+rvv10 (spin) | 500 | V4Br12 | 27.795 | 8 | −237.96611 |  | 0.2260 |
| VASP | r2scan+rvv10 (spin) | 500 | V4Br12 | 27.795 | 8 | −237.71246 |  | 0.1921 |
| VASP | r2scan+rvv10 (spin) | 500 | V4Br12 | 27.795 | 20 | −238.54354 |  | 0.3694 |
| VASP | r2scan+rvv10 (spin) | 500 | V4Br12 | 27.795 | 20 | −238.08506 |  | 0.2170 |
| VASP | r2scan+rvv10 (spin) | 600 | V4Br12 | 27.405 | 10 | −238.75613 | −0.022 | 0.0035 |
| VASP | r2scan+rvv10 (spin) | 600 | V4Br12 | 27.405 | 26 | −238.75949 | 0.015 | 0.0049 |
| VASP | r2scan+rvv10 (spin) | 500 | V1Br4 | 30.481 | 14 | −72.63949 |  | 0.0452 |
| VASP | r2scan+rvv10 (spin) | 600 | V1Br4 | 27.547 | 14 | −72.73721 | 0.029 | 0.0104 |
| VASP | r2scan+rvv10 (spin) | 600 | V1Br4 | 27.614 | 14 | −72.73727 | −0.002 | 0.0013 |
| VASP | r2scan+rvv10 (spin) | 600 | V1Br4 | 27.614 | 64 | −72.73831 | 0.024 | 0.0016 |
| VASP | r2scan+rvv10 | 500 | V1Br4 | 27.614 | 21 | −72.11377 |  | 0.0756 |
| VASP | r2scan+rvv10 (spin) | 500 | V1Br4 | 27.614 | 21 | −72.72122 |  | 0.0040 |
| VASP | r2scan+rvv10 (spin) | 500 | V2Br8 | 27.614 | 14 | −145.42291 |  | 0.0527 |
| VASP | r2scan+rvv10 (spin) | 500 | V1Br4 | 27.614 | 25 | −72.72122 |  | 0.0051 |
| VASP | r2scan+rvv10 (spin) | 500 | V2Br8 | 27.614 | 12 | −145.43766 |  | 0.0090 |
| VASP | r2scan+rvv10 (spin) | 500 | V2Br8 | 27.614 | 14 | −145.42042 |  | 0.0480 |
| VASP | r2scan+rvv10 (spin) | 500 | V1Br4 | 27.614 | 26 | −72.72115 |  | 0.0061 |
| VASP | r2scan+rvv10 (spin) | 500 | V2Br8 | 27.614 | 15 | −145.44093 |  | 0.0054 |
| VASP | r2scan+rvv10 (spin) | 600 | V1Br4 | 27.614 | 46 | −72.73826 | 0.022 | 0.0016 |
| VASP | r2scan+rvv10 (spin) | 500 | V1Br4 | 30.481 | 30 | −72.64043 |  | 0.0454 |
| VASP | r2scan+rvv10 (spin) | 500 | V2Br8 | 30.481 | 18 | −145.29138 |  | 0.0532 |
| VASP | r2scan+rvv10 (spin) | 500 | V1Br4 | 30.481 | 35 | −72.64045 |  | 0.0459 |
| VASP | r2scan+rvv10 (spin) | 500 | Br2Pt2 | 23.356 | 10 | −129.15476 |  | 0.6382 |
| VASP | r2scan+rvv10 | 600 | Br2Pt2 | 21.866 | 8 | −129.24672 | −0.003 | 0.0021 |
| VASP | r2scan+rvv10 | 600 | Br2Pt2 | 21.870 | 8 | −129.24676 | −0.010 | 0.0006 |
| VASP | r2scan+rvv10 | 600 | Br2Pt2 | 21.870 | 35 | −129.22387 | 0.098 | 0.0447 |
| VASP | r2scan+rvv10 (spin) | 500 | Pt12Br36 | 29.059 | 3 | −1098.26162 |  | 0.1588 |
| VASP | r2scan+rvv10 | 600 | Pt12Br36 | 26.932 | 3 | −1098.79736 | 0.003 | 0.0131 |
| VASP | r2scan+rvv10 | 600 | Pt12Br36 | 26.932 | 6 | −1098.77447 | 0.041 | 0.0194 |
| VASP | r2scan+rvv10 (spin) | 500 | V1Pt8 | 15.019 | 9 | −426.84029 |  | 0.0310 |
| VASP | r2scan+rvv10 (spin) | 600 | V1Pt8 | 14.877 | 15 | −426.93946 | 0.029 | 0.0032 |
| VASP | r2scan+rvv10 | 500 | V1Pt8 | 14.877 | 29 | −426.87854 |  | 0.2205 |
| VASP | r2scan+rvv10 (spin) | 500 | V1Pt8 | 14.877 | 29 | −426.88487 |  | 0.1739 |
| VASP | r2scan+rvv10 (spin) | 500 | V1Pt8 | 14.877 | 29 | −426.88488 |  | 0.1752 |
| VASP | r2scan+rvv10 (spin) | 500 | V2Pt16 | 14.877 | 34 | −853.65149 |  | 0.1939 |
| VASP | r2scan+rvv10 (spin) | 500 | V1Pt8 | 14.877 | 31 | −426.82404 |  | 0.2294 |
| VASP | r2scan+rvv10 (spin) | 500 | V1Pt8 | 14.877 | 31 | −426.82395 |  | 0.2230 |
| VASP | r2scan+rvv10 (spin) | 500 | V2Pt16 | 14.877 | 18 | −853.75961 |  | 0.1686 |
| VASP | r2scan+rvv10 (spin) | 500 | V2Pt16 | 14.877 | 28 | −853.64578 |  | 0.2233 |
| VASP | r2scan+rvv10 (spin) | 600 | V1Pt8 | 14.877 | 42 | −426.94878 | −0.644 | 0.1697 |
| VASP | r2scan+rvv10 (spin) | 600 | V1Pt8 | 14.877 | 42 | −426.94878 | −0.641 | 0.1694 |
| VASP | r2scan+rvv10 (spin) | 600 | V1Pt8 | 14.842 | 42 | −426.95605 | −0.003 | 0.0118 |
